# Tests for magnetic moments: MgTiH2N

The nominal charges in MgTiH2N are Mg +2, Ti +3, H -1 and N -3.

Our DFT code, spin-polarised r²SCAN+U with U in eV of Ti 4.65, polymorph F2 (state F2-1), seeded moments: nominal charges (some lines and columns)
Crystal: 40 atoms, lattice volume = 360.045 Å³
Starting moments: Σ|m| = 7.6 μB on 8 of 40 sites
SCF iter   1: dr2=1.48e5  M=1.962 μB ∫|m|=2.362 μB
SCF iter   2: dr2=6.87e4  M=4.654 μB ∫|m|=5.040 μB
SCF iter  20: F=-38765.467479 eV  dr2=1.48e1  M=4.757 μB ∫|m|=5.940 μB
SCF iter  38: F=-38780.191772 eV  dr2=3.77e-7  M=3.806 μB ∫|m|=5.895 μB
SCF converged after 38 iterations
Magnetization: 3.8063 μB (117.9031 up, 114.0969 down)
Absolute magnetization: 5.9943 μB (∫|ρ↑−ρ↓|, with the PAW one-centre terms)
E sigma→0 (E₀):  -38780.190131 eV

Our DFT code, spin-polarised r²SCAN+U with U in eV of Ti 4.65, polymorph F2 (state F2-1), seeded moments: last state (some lines and columns)
Crystal: 40 atoms, lattice volume = 360.045 Å³
Starting moments: Σ|m| = 3.72 μB on 8 of 40 sites
SCF iter   1: dr2=1.46e5  M=0.668 μB ∫|m|=1.213 μB
SCF iter   2: dr2=9.55e4  M=1.603 μB ∫|m|=2.065 μB
SCF iter  29: F=-38777.886673 eV  dr2=2.51e0  M=2.434 μB ∫|m|=5.305 μB
SCF iter  56: F=-38780.211501 eV  dr2=1.32e-5  M=2.575 μB ∫|m|=4.954 μB
SCF converged after 56 iterations
Magnetization: 2.5747 μB (117.2873 up, 114.7127 down)
Absolute magnetization: 5.1707 μB (∫|ρ↑−ρ↓|, with the PAW one-centre terms)
E sigma→0 (E₀):  -38780.209808 eV

Our DFT code, spin-polarised r²SCAN+U with U in eV of Ti 4.33, polymorph S81, seeded moments: free atoms (some lines and columns)
Crystal: 40 atoms, lattice volume = 381.837 Å³
Starting moments: Σ|m| = 8 μB on 8 of 40 sites
SCF iter   1: F=-38187.500203 eV  dr2=6.68e2  M=1.504 μB ∫|m|=3.736 μB
SCF iter   2: F=-38529.390888 eV  dr2=2.95e2  M=2.365 μB ∫|m|=3.768 μB
SCF iter  11: F=-38781.350598 eV  dr2=4.58e-1  M=0.996 μB ∫|m|=3.692 μB
SCF iter  21: F=-38783.163558 eV  dr2=6.78e-7  M=0.000 μB ∫|m|=7.391 μB
SCF converged after 21 iterations
Magnetization: 0.0000 μB (116.0000 up, 116.0000 down)
Absolute magnetization: 7.3763 μB (∫|ρ↑−ρ↓|, with the PAW one-centre terms)
E sigma→0 (E₀):  -38783.163558 eV

Our DFT code, spin-polarised r²SCAN+U with U in eV of Ti 4.33, polymorph S81, seeded moments: nominal charges (some lines and columns)
Crystal: 40 atoms, lattice volume = 381.837 Å³
Starting moments: Σ|m| = 7.6 μB on 8 of 40 sites
SCF iter   1: dr2=7.06e2  M=1.549 μB ∫|m|=3.728 μB
SCF iter   2: dr2=3.02e2  M=2.173 μB ∫|m|=4.433 μB
SCF iter  28: F=-38782.054502 eV  dr2=5.91e-1  M=4.353 μB ∫|m|=6.833 μB
SCF iter  55: F=-38782.715624 eV  dr2=6.52e-6  M=4.000 μB ∫|m|=7.323 μB
SCF converged after 55 iterations
Magnetization: 4.0000 μB (118.0000 up, 114.0000 down)
Absolute magnetization: 7.3202 μB (∫|ρ↑−ρ↓|, with the PAW one-centre terms)
E sigma→0 (E₀):  -38782.713273 eV

Our DFT code, spin-polarised r²SCAN+U with U in eV of Ti 4.33, polymorph S81, seeded moments: last state (some lines and columns)
Crystal: 40 atoms, lattice volume = 381.837 Å³
Starting moments: Σ|m| = 6.51 μB on 8 of 40 sites
SCF iter   1: dr2=6.62e2  M=2.948 μB ∫|m|=4.905 μB
SCF iter   2: dr2=2.45e2  M=3.845 μB ∫|m|=5.035 μB
SCF iter  33: F=-38782.636919 eV  dr2=6.35e-5  M=5.971 μB ∫|m|=7.336 μB
SCF iter  64: F=-38782.642967 eV  dr2=1.64e-5  M=5.985 μB ∫|m|=7.343 μB
SCF converged after 64 iterations
Magnetization: 5.9853 μB (118.9927 up, 113.0073 down)
Absolute magnetization: 7.3400 μB (∫|ρ↑−ρ↓|, with the PAW one-centre terms)
E sigma→0 (E₀):  -38782.640346 eV

Our DFT code, spin-polarised r²SCAN+U with U in eV of Ti 4.43, polymorph S94, seeded moments: free atoms (some lines and columns)
Crystal: 40 atoms, lattice volume = 381.720 Å³
Starting moments: Σ|m| = 8 μB on 8 of 40 sites
SCF iter   1: F=-38197.826558 eV  dr2=6.57e2  M=2.178 μB ∫|m|=3.642 μB
SCF iter   2: F=-38510.015058 eV  dr2=3.15e2  M=2.754 μB ∫|m|=4.074 μB
SCF iter  10: F=-38780.068529 eV  dr2=2.42e-1  M=1.653 μB ∫|m|=2.891 μB
SCF iter  18: F=-38781.889331 eV  dr2=7.74e-6  M=2.000 μB ∫|m|=7.211 μB
SCF converged after 18 iterations
Magnetization: 2.0000 μB (117.0000 up, 115.0000 down)
Absolute magnetization: 7.1960 μB (∫|ρ↑−ρ↓|, with the PAW one-centre terms)
E sigma→0 (E₀):  -38781.889205 eV

Our DFT code, spin-polarised r²SCAN+U with U in eV of Ti 4.43, polymorph S94, seeded moments: nominal charges (some lines and columns)
Crystal: 40 atoms, lattice volume = 381.720 Å³
Starting moments: Σ|m| = 7.6 μB on 8 of 40 sites
SCF iter   1: dr2=6.79e2  M=2.076 μB ∫|m|=4.012 μB
SCF iter   2: dr2=3.26e2  M=1.190 μB ∫|m|=4.259 μB
SCF iter  10: F=-38776.224388 eV  dr2=6.50e-1  M=5.046 μB ∫|m|=7.137 μB
SCF iter  19: F=-38782.128490 eV  dr2=2.66e-6  M=3.338 μB ∫|m|=7.038 μB
SCF converged after 19 iterations
Magnetization: 3.3381 μB (117.6690 up, 114.3310 down)
Absolute magnetization: 7.0448 μB (∫|ρ↑−ρ↓|, with the PAW one-centre terms)
E sigma→0 (E₀):  -38782.128256 eV

Our DFT code, spin-polarised r²SCAN+U with U in eV of Ti 4.43, polymorph S94, seeded moments: last state (some lines and columns)
Crystal: 40 atoms, lattice volume = 381.720 Å³
Starting moments: Σ|m| = 7.19 μB on 8 of 40 sites
SCF iter   1: dr2=6.87e2  M=3.694 μB ∫|m|=4.971 μB
SCF iter   2: dr2=2.88e1  M=6.062 μB ∫|m|=6.584 μB
SCF iter  23: F=-38781.421744 eV  dr2=1.17e-3  M=7.503 μB ∫|m|=8.280 μB
SCF iter  44: F=-38781.433336 eV  dr2=8.36e-6  M=7.553 μB ∫|m|=8.303 μB
SCF converged after 44 iterations
Magnetization: 7.5526 μB (119.7763 up, 112.2237 down)
Absolute magnetization: 8.2982 μB (∫|ρ↑−ρ↓|, with the PAW one-centre terms)
E sigma→0 (E₀):  -38781.429708 eV
